# Optical properties: LaYb2Ge3F19, polymorph S16

The nominal charges in LaYb2Ge3F19 are La +3, Yb +2, Ge +4 and F -1.

Optical properties of LaYb2Ge3F19 in polymorph S16
Structure: S16 (Pc), 50 atoms
Spins: collinear, with opposed sublattices, the lowest order found in this cell; U − J: Yb 6.9 eV, as calculated in VASP for this composition, chosen within the range tried to match HSE06's gap
Method: independent electrons in r²SCAN+rVV10+U, shifted by -0.04 eV to HSE06's gap
Left out: excitons, local fields (not in the ±; a field response has them), transitions that need a phonon, spin–orbit coupling in the spectrum, bands over 29 eV up, transitions within an open shell
Not converged: absorption just above the edge, and so its onset and a film's efficiency


VASP, diagonal of the static dielectric tensor before the shift (principal values and birefringence use the whole tensor)
     E(ev)        X           Y           Z
    0.000000    2.309708    2.290549    2.270042

VASP, HSE06's levels at the band edges (eV)
 spin component 1
 k-point     4 :       0.3333    0.5000    0.0000
  band No.  band energies     occupation
    233       0.1340      1.00000
    234       0.1487      1.00000
    235       4.2314      0.00000
    236       4.2325      0.00000
 spin component 2
 k-point     3 :       0.0000    0.5000    0.0000
  band No.  band energies     occupation
    233       0.1195      1.00000
    234       0.1384      1.00000
    235       4.0124      0.00000
    236       4.0131      0.00000

Direct transitions in r²SCAN+rVV10+U, with oscillator strengths f along x, y, z
lowest: 3.909 eV at (0.5, 0.333, 0) in spin 2, (F p 42%, Ge s 40% and Ge p 14%) → (Yb f 99%), f = 0.0001, 0.0005, 0.0091
no single one among the 20 lowest at each point (from at most the 11 highest filled bands to at most the 7 lowest empty ones) has f ≥ 0.05

First and highest prominent peaks of the mean ε₂ below 14 eV
5.68 eV: 0.29, F p → Ge s 16% and Ge s → Ge s 15%
6.54 eV: 1.46, F p → Ge p 15% and Ge s → Ge p 14%
11.92 eV: 3.21, F p → Yb d 26% and F p → F p 16%

Gap within each spin, in r²SCAN+U and in HSE06, both at 500 eV on a 3×2×1 mesh plus the band edges' points, with no rVV10 (eV)
spin 1: 4.08, 4.08
spin 2: 3.89, 3.87

Colour of daylight after 10 µm (CIELAB)
after the shift: L* 100, a* 0, b* 0
with no shift: L* 100, a* 0, b* 0

Values (± is the change between k-meshes, and at least the last digit)
Gap in r²SCAN+rVV10+U (eV): 3.90
Gap in HSE06 (eV): 3.86 ± 0.01
Least direct gap after the shift (eV): 3.87 ± 0.01
Gap in HSE06 with r²SCAN+U's spin–orbit change (eV): 3.90 ± 0.01
Mean electronic permittivity after the shift: 2.29 ± 0.01
Most that the missing bands could add to it, by the sum rule: 0.68
Mean permittivity with no shift: 2.29
Mean index at 589 nm: 1.530 ± 0.001
Birefringence at 589 nm without local fields: 0.018 ± 0.001
Abbe number: 48 ± 1
Energy at which absorption first reaches 1 per µm (eV): 4.96 ± 0.01
Absorption 0.5 eV above the least direct gap (1/µm): 0.0 ± 0.1
Ideal solar efficiency of a 500 nm film (%): 0.0 ± 0.1
Solar limit of a perfect absorber with the same gap (%): 0.1 ± 0.1



Wall time and hardware
r²SCAN+rVV10+U, self-consistent (for the spectrum; the 2 passes that it took to settle the electrons), in VASP at 600 eV, 50 atoms of S16 (Pc), 4 k-points, 295 bands: 1875 s on 60 CPU cores (AMD EPYC)
r²SCAN+rVV10+U, dielectric function at the held density (for the spectrum), in VASP at 600 eV, 50 atoms of S16 (Pc), 4 k-points, 440 bands: 383 s on 60 CPU cores (AMD EPYC)
r²SCAN+rVV10+U, dielectric function at the held density (for the spectrum), in VASP at 600 eV, 50 atoms of S16 (Pc), 12 k-points, 480 bands: 1263 s on 60 CPU cores (AMD EPYC)
r²SCAN+rVV10+U, dipoles at single k-points at the held density (for the spectrum), in VASP at 600 eV, 50 atoms of S16 (Pc), 3 k-points, 300 bands: 437 s on 60 CPU cores (AMD EPYC)
r²SCAN+U, self-consistent (for HSE06's gap; the 2 passes that it took to settle the electrons), in VASP at 500 eV, 50 atoms of S16 (Pc), 4 k-points, 292 bands: 2415 s on 16 CPU cores (AMD EPYC)
r²SCAN+U, continued with the band edges' points (for HSE06's gap), in VASP at 500 eV, 50 atoms of S16 (Pc), 4 k-points, 291 bands: 309 s on 16 CPU cores (AMD EPYC)
HSE06, self-consistent from converged r²SCAN+U orbitals (for HSE06's gap), in VASP at 500 eV, 50 atoms of S16 (Pc), 4 k-points, 264 bands: 8988 s on 16 CPU cores (AMD EPYC)
r²SCAN+U, self-consistent (for the error bar of HSE06's gap; the 4 passes that it took to settle the electrons), in VASP at 500 eV, 50 atoms of S16 (Pc), 4 k-points, 292 bands: 16845 s on 16 CPU cores (AMD EPYC)
r²SCAN+U, continued with the band edges' points (for the error bar of HSE06's gap), in VASP at 500 eV, 50 atoms of S16 (Pc), 5 k-points, 292 bands: 519 s on 16 CPU cores (AMD EPYC)
HSE06, self-consistent from converged r²SCAN+U orbitals (for the error bar of HSE06's gap), in VASP at 500 eV, 50 atoms of S16 (Pc), 5 k-points, 272 bands: 7860 s on 16 CPU cores (AMD EPYC)
r²SCAN+U, self-consistent (for the spin–orbit change; the 2 passes that it took to settle the electrons), in VASP at 500 eV, 50 atoms of S16 (Pc), 4 k-points, 295 bands: 1510 s on 60 CPU cores (Intel(R) Xeon(R) Processor)
r²SCAN+U, continued with the band edges' points (for the spin–orbit change), in VASP at 500 eV, 50 atoms of S16 (Pc), 5 k-points, 291 bands: 145 s on 60 CPU cores (Intel(R) Xeon(R) Processor)
Rough PBE+U steps, only to start the orbitals of spinors (for the spin–orbit change), in VASP at 500 eV, 50 atoms of S16 (Pc), 4 k-points, 585 bands: 3260 s on 60 CPU cores (Intel(R) Xeon(R) Processor)
r²SCAN+U with spin–orbit coupling, self-consistent (for the spin–orbit change; the 2 passes that it took to settle the electrons), in VASP at 500 eV, 50 atoms of S16 (Pc), 4 k-points, 585 bands: 2226 s on 60 CPU cores (Intel(R) Xeon(R) Processor)
r²SCAN+U with spin–orbit coupling, continued with the band edges' points (for the spin–orbit change), in VASP at 500 eV, 50 atoms of S16 (Pc), 5 k-points, 585 bands: 405 s on 60 CPU cores (Intel(R) Xeon(R) Processor)

Further known sources of error: the limited number of empty bands.
